# A search for the first reaction for S2: Si3Ge3C10Se2S2N20F20

Its self-consistent runs, the preliminary ones and those for corrections included. Energies and band edges depend on the cutoff and k-points, and different programs and functionals share no zero
| Program | Functional | Cutoff (eV) | Cell | Å³/atom | k-points | Energy (eV) | Pressure (GPa) | Largest force (eV/Å) |
| --- | --- | --- | --- | --- | --- | --- | --- | --- |
| VASP | r2scan+rvv10 (spin) | 500 | N4 | 22.291 | 15 | −36.05273 |  | 0.8849 |
| VASP | r2scan+rvv10 | 600 | N4 | 20.298 | 9 | −36.10098 | 0.019 | 0.0264 |
| VASP | r2scan+rvv10 | 600 | N4 | 20.020 | 9 | −36.10134 | 0.048 | 0.0305 |
| VASP | r2scan+rvv10 | 600 | N4 | 20.020 | 39 | −36.10165 | −0.016 | 0.0299 |
| VASP | r2scan+rvv10 (spin) | 500 | Ge2F8 | 12.204 | 14 | −74.95175 |  | 0.1596 |
| VASP | r2scan+rvv10 | 600 | Ge2F8 | 11.506 | 12 | −74.97485 | 0.079 | 0.0029 |
| VASP | r2scan+rvv10 | 600 | Ge2F8 | 11.506 | 42 | −74.97567 | 0.035 | 0.0038 |
| VASP | r2scan+rvv10 (spin) | 500 | Si1F4 | 17.475 | 8 | −36.79527 |  | 0.0254 |
| VASP | r2scan+rvv10 | 600 | Si1F4 | 14.416 | 7 | −36.85606 | 0.001 | 0.0049 |
| VASP | r2scan+rvv10 | 600 | Si1F4 | 14.459 | 8 | −36.85616 | −0.000 | 0.0004 |
| VASP | r2scan+rvv10 | 600 | Si1F4 | 14.459 | 20 | −36.85610 | −0.087 | 0.0003 |
| VASP | r2scan+rvv10 (spin) | 500 | Ge2S4 | 24.378 | 8 | −60.55473 |  | 0.0582 |
| VASP | r2scan+rvv10 | 600 | Ge2S4 | 23.320 | 6 | −60.57655 | 0.040 | 0.0013 |
| VASP | r2scan+rvv10 | 600 | Ge2S4 | 23.320 | 22 | −60.57772 | 0.098 | 0.0071 |
| VASP | r2scan+rvv10 (spin) | 500 | Ge1F4 | 15.865 | 8 | −37.29475 |  | 0.1978 |
| VASP | r2scan+rvv10 | 600 | Ge1F4 | 14.602 | 7 | −37.30974 | −0.041 | 0.0002 |
| VASP | r2scan+rvv10 | 600 | Ge1F4 | 14.602 | 20 | −37.30936 | −0.008 | 0.0012 |
| VASP | r2scan+rvv10 | 600 | O1H2 | 650.000 | 1 | −15.06425 | −0.002 | 0.0013 |
| VASP | r2scan+rvv10 | 600 | O1H2 | 650.000 | 1 | −15.06427 | −0.002 | 0.0012 |
| VASP | r2scan+rvv10 (spin) | 500 | H24O12 | 7.553 | 6 | −189.25167 |  | 0.1471 |
| VASP | r2scan+rvv10 | 600 | H24O12 | 7.623 | 6 | −189.36414 | 0.038 | 0.0126 |
| VASP | r2scan+rvv10 | 600 | H24O12 | 7.623 | 16 | −189.36346 | −0.243 | 0.0133 |
| VASP | r2scan+rvv10 (spin) | 500 | H24O12 | 7.799 | 6 | −189.14530 |  | 0.1302 |
| VASP | r2scan+rvv10 | 600 | H24O12 | 7.701 | 6 | −189.29033 | 0.054 | 0.0072 |
| VASP | r2scan+rvv10 | 600 | H24O12 | 7.701 | 18 | −189.29000 | −0.189 | 0.0077 |
| VASP | r2scan+rvv10 (spin) | 500 | H8O4 | 6.227 | 12 | −63.04217 |  | 0.1829 |
| VASP | r2scan+rvv10 | 600 | H8O4 | 6.064 | 12 | −63.09340 | 0.126 | 0.0226 |
| VASP | r2scan+rvv10 | 600 | H8O4 | 6.064 | 40 | −63.09294 | −0.169 | 0.0225 |
| VASP | r2scan+rvv10 (spin) | 500 | C4O8 | 17.268 | 4 | −101.83379 |  | 0.3835 |
| VASP | r2scan+rvv10 | 600 | C4O8 | 13.412 | 4 | −102.13508 | −0.073 | 0.0234 |
| VASP | r2scan+rvv10 | 600 | C4O8 | 13.446 | 4 | −102.13466 | −0.009 | 0.0006 |
| VASP | r2scan+rvv10 | 600 | C4O8 | 13.446 | 15 | −102.13500 | −0.185 | 0.0004 |
| VASP | r2scan+rvv10 (spin) | 500 | Ge2O4 | 9.317 | 24 | −61.27382 |  | 0.2154 |
| VASP | r2scan+rvv10 | 600 | Ge2O4 | 9.285 | 16 | −61.29690 | −0.192 | 0.0018 |
| VASP | r2scan+rvv10 | 600 | Ge2O4 | 9.285 | 72 | −61.30058 | 0.066 | 0.0069 |
| VASP | r2scan+rvv10 (spin) | 500 | Ge2H16N4F12 | 8.667 | 6 | −203.18699 |  | 0.1526 |
| VASP | r2scan+rvv10 | 600 | Ge2H16N4F12 | 7.919 | 6 | −203.47324 | 0.103 | 0.0205 |
| VASP | r2scan+rvv10 | 600 | Ge2H16N4F12 | 7.919 | 15 | −203.47346 | −0.156 | 0.0209 |
| VASP | r2scan+rvv10 (spin) | 500 | Ge4O4F8 | 10.552 | 14 | −136.09723 |  | 0.2050 |
| VASP | r2scan+rvv10 | 600 | Ge4O4F8 | 10.511 | 8 | −136.11105 | 0.125 | 0.0172 |
| VASP | r2scan+rvv10 | 600 | Ge4O4F8 | 10.511 | 40 | −136.11224 | 0.295 | 0.0165 |
| VASP | r2scan+rvv10 (spin) | 500 | Ge2H14N4F10 | 9.386 | 10 | −182.85619 |  | 0.1437 |
| VASP | r2scan+rvv10 | 600 | Ge2H14N4F10 | 8.786 | 8 | −183.02797 | 0.036 | 0.0253 |
| VASP | r2scan+rvv10 | 600 | Ge2H14N4F10 | 8.786 | 32 | −183.02685 | −0.140 | 0.0252 |
| VASP | r2scan+rvv10 | 600 | C1O2 | 650.000 | 1 | −25.19194 | −0.000 | 0.0065 |
| VASP | r2scan+rvv10 | 600 | C1O2 | 650.000 | 1 | −25.19194 | −0.000 | 0.0066 |
